# Phonons of MnTe2 in DFT: MnAsTe4F

Calculated with VASP (r²SCAN+rVV10) and phonopy.

## The displacements

| Run | Atom | Displacement (Å) | Energy above the undisplaced cell (meV) | Restoring force over displacement (eV/Å²) | Electronic steps |
| --- | --- | --- | --- | --- | --- |
| 1 | Mn 1 | −0.0124 −0.0043 −0.0151 | 1.41 | 7.235 | 23 |
| 2 | Te 15 | −0.0124 −0.0043 −0.0151 | 0.43 | 5.007 | 25 |
| 3 | Te 15 | 0.0124 0.0043 0.0151 | 1.47 | 4.720 | 23 |
| 4 | Mn 1 | 0.0124 0.0043 0.0151 | 1.41 | 7.231 | 23 |

## The run that the report quotes

```
DAV:  17    -0.948900790706E+03   -0.29471E-03   -0.53514E-04 24000   0.179E-01    0.763E-02
DAV:  18    -0.948900888293E+03   -0.97587E-04   -0.81705E-05 23064   0.116E-01    0.573E-02
DAV:  19    -0.948900969393E+03   -0.81100E-04   -0.25423E-05 19952   0.565E-02    0.251E-02
DAV:  20    -0.948901001949E+03   -0.32555E-04   -0.85334E-06 16048   0.243E-02    0.981E-03
DAV:  21    -0.948901017719E+03   -0.15771E-04   -0.87748E-06 16224   0.266E-02    0.587E-03
DAV:  22    -0.948901026241E+03   -0.85220E-05   -0.83283E-07  9888   0.155E-02    0.316E-03
DAV:  23    -0.948901025585E+03    0.65679E-06   -0.76395E-07  9760   0.936E-03
   1 F= -.94890103E+03 E0= -.94886531E+03  d E =-.714259E-01  mag=    44.3935
```

```
  FREE ENERGIE OF THE ION-ELECTRON SYSTEM (eV)
  ---------------------------------------------------
  free  energy   TOTEN  =      -948.90102558 eV

  energy  without entropy=     -948.82959972  energy(sigma->0) =     -948.86531265
 POSITION                                       TOTAL-FORCE (eV/Angst)
 -----------------------------------------------------------------------------------
     -0.01243     -0.00430     -0.01507         0.090627      0.031420      0.108350
     -3.91886      6.78766      0.00000        -0.006255      0.003879      0.003767
     -0.00000      6.78766      0.00000         0.002597     -0.003760      0.005154
     -5.87829      3.39383      0.00000        -0.002271      0.001153      0.000813
     -1.95943      3.39383      0.00000        -0.000606     -0.001766      0.000605
     -7.83771      0.00000      0.00000         0.000837     -0.006340      0.005225
     -3.91886      0.00000      0.00000        -0.003131      0.003702      0.004119
      0.00000      0.00000     -5.94051        -0.000082     -0.000050      0.000273
     -3.91886      6.78766     -5.94051        -0.001007      0.000128      0.000597
     -0.00000      6.78766     -5.94051         0.000540      0.001441      0.000103
     -5.87829      3.39383     -5.94051        -0.000525      0.001617      0.000701
     -1.95943      3.39383     -5.94051         0.001010     -0.001233      0.000592
     -7.83771      0.00000     -5.94051        -0.001319     -0.001373      0.000267
     -3.91886      0.00000     -5.94051         0.002211     -0.000240      0.000765
     -7.83771     -2.26255    -10.37112        -0.037518     -0.020851     -0.070083
     -1.95943      7.91894    -10.37112         0.000534     -0.000016     -0.030680
     -7.83771      4.52511    -10.37112        -0.002896      0.011357     -0.045498
     -3.91886      4.52511    -10.37112        -0.000476      0.000351     -0.030850
      0.00000      4.52511    -10.37112         0.000016     -0.000701     -0.030945
     -5.87829      1.13128    -10.37112         0.000167      0.000352     -0.031604
     -1.95943      1.13128    -10.37112         0.001494     -0.003598     -0.038848
     -7.83771     -2.26255     -4.43061         0.000306     -0.000131     -0.030960
     -1.95943      7.91894     -4.43061        -0.002153     -0.001012     -0.033675
     -7.83771      4.52511     -4.43061         0.001049     -0.000223     -0.031299
     -3.91886      4.52511     -4.43061         0.000133      0.000167     -0.031505
      0.00000      4.52511     -4.43061        -0.000048      0.000484     -0.032125
     -5.87829      1.13128     -4.43061         0.000087     -0.000240     -0.030710
     -1.95943      1.13128     -4.43061         0.000417      0.000955     -0.031095
     -0.00000      2.26255     -7.45042         0.001002     -0.000189      0.030815
     -5.87829     -1.13128     -7.45042        -0.002153     -0.000939      0.028622
     -0.00000      9.05021     -7.45042         0.000259     -0.000163      0.031128
     -5.87829      5.65638     -7.45042         0.000443      0.000936      0.031027
     -1.95943      5.65638     -7.45042         0.000034     -0.000235      0.031637
     -7.83772      2.26255     -7.45042         0.000007      0.000377      0.030144
     -3.91886      2.26255     -7.45042        -0.000025      0.000148      0.030781
     -0.00000      2.26255     -1.50991        -0.002882      0.011452      0.016729
     -5.87829     -1.13128     -1.50991         0.000553      0.000060      0.031674
     -0.00000      9.05021     -1.50991        -0.041690     -0.023295     -0.011153
     -5.87829      5.65638     -1.50991         0.001261     -0.003473      0.023561
     -1.95943      5.65638     -1.50991         0.000063      0.000330      0.030711
     -7.83772      2.26255     -1.50991         0.000048     -0.000803      0.031366
     -3.91886      2.26255     -1.50991        -0.000659      0.000322      0.031505
 -----------------------------------------------------------------------------------
    total drift:                               -0.002447     -0.000930     -0.004021
```

## Frequencies at the wave vectors that the supercell holds, in THz

(0.000, 0.000, 0.500): 0.77 0.77 1.36 2.77 2.77 3.42 6.01 6.01 6.71

(0.286, 0.143, 0.000): 1.65 2.17 2.46 2.78 3.06 3.08 5.95 6.18 6.53

(0.429, −0.286, 0.500): 1.72 1.99 2.23 2.77 3.10 3.18 5.97 6.15 6.61
